# Thermal expansion and heat capacity: K8MnZn2Co2Cu2PtF24, polymorph S416

The nominal charges in K8MnZn2Co2Cu2PtF24 are K +1, Mn +2, Zn +2, Co +2, Cu +2, Pt +2 and F -1.

Thermal expansion and heat capacity of polymorph S416, from harmonic phonons in the learned potential
| At 300 K | Value | Error bar | The bar covers |
| --- | --- | --- | --- |
| Volume expansion, first order (10⁻⁶/K) | 68.5 | ±4.5 | supercell, mesh and strain; the two theories |
| Grüneisen parameter, αBV/Cv | 1.47 | ±0.10 | supercell, mesh and strain; the two theories |
| Cp (J/(K mol of atoms)) | 22.87 | ±0.10 | supercell, mesh and strain; the expansion's bar |
| Vibrational entropy (J/(K mol of atoms)) | 29.17 | ±0.04 | supercell, mesh and strain |
| Static bulk modulus (GPa) | 57.4 | ±0.1 | supercell, mesh and strain |
| Cp (J/(g K)) | 0.656 | ±0.003 | supercell, mesh and strain; the expansion's bar |
| Debye temperature of the hot limit, from the mean square frequency (K) | 490 | not calculated | nothing |

Linear expansion of S416 at 300 K, to first order (10⁻⁶/K)
| Run | Along a | Along b | Along c | Least principal value | Middle | Greatest |
| --- | --- | --- | --- | --- | --- | --- |
| Main | 26.9 | 30.5 | 11.1 | 9.1 | 28.9 | 30.5 |
| Repeated with other settings | 26.3 | 31.1 | 11.0 | 8.9 | 28.4 | 31.1 |

Against temperature
| T (K) | Volume expansion, first order (10⁻⁶/K) | Volume expansion, quasi-harmonic over volume (10⁻⁶/K) | Cp, first order (J/(g K)) | Bulk modulus, quasi-harmonic over volume (GPa) |
| --- | --- | --- | --- | --- |
| 100 | 45.7 | 46.9 | 0.378 | 55.0 |
| 200 | 62.8 | 65.8 | 0.576 | 52.8 |
| 300 | 68.5 | none | 0.656 | none |
| 400 | 71.0 | none | 0.696 | none |
| 600 | 73.0 | none | 0.739 | none |

Sources of the error bar on the first-order volume expansion of S416, added in quadrature
| Source | Arithmetic | Change (10⁻⁶/K) |
| --- | --- | --- |
| supercell, mesh and strain | 68.45 − 68.53 | −0.08 |
| the two theories | (65.80 − 62.77) × 300/200 | 4.54 |

Limits and warnings
No bar covers anharmonicity beyond the quasi-harmonic level or the functional's error.
The potential has no spins, so magnetic order, its heat capacity and its coupling to the lattice are left out.
In S416 53% of the rms force at 600 K isn't harmonic, so its values at that temperature and above are rough.
For K in S416 46% of the rms force isn't harmonic at 300 K, so that element's motion is rough from there.
No separate long-range electric term is added to the phonons, so the splitting of longitudinal from transverse optical modes is missing at Γ and rough near it.
Values above room temperature assume that the phase survives.

Wall time and hardware
The relaxation and the phonons at rest, under strain and at each volume, with their tests, in the learned potential, for S416 (40 atoms in the cell): 26 s on one H100 and 20 CPU cores, both shared with up to five other calculations.
